# Thermoelectric transport: La2Cr5O18, polymorph S5

The nominal charges in La2Cr5O18 are La +3, Cr +6 and O -2.

Seebeck coefficient from the bands alone at 300 K, by net doping, for S5 with a gap of 4.72 eV, in μV/K (VASP, r²SCAN without spin–orbit coupling; BoltzTraP2; ± is the largest change with a tenth of the k-points left out)
| State | Carriers | 10¹⁸ per cm³ | 10¹⁹ | 10²⁰ | 10¹⁹, with the rate following the density of states |
| --- | --- | --- | --- | --- | --- |
| S5 | electrons (too heavy for band transport) | −743 | −545 ± 1 | −346 | −549 |

Flat bands
The holes of S5 have a mass over 30, so a band's Seebeck coefficient doesn't apply to them.

No power factor or zT
Neither is given for holes and electrons, since their scattering wasn't calculated.
